# A set of vacancies for S5: In2Ni3Si3

Its self-consistent runs, the preliminary ones and those for corrections included. Energies and band edges depend on the program, functional, cutoff and k-points
| Program | Functional | Cutoff (eV) | Cell | Å³/atom | k-points | Energy (eV) | Pressure (GPa) | Largest force (eV/Å) |
| --- | --- | --- | --- | --- | --- | --- | --- | --- |
| Our DFT code | r2scan+rvv10 | 500 | Ni6In4Si6 | 15.045 | 16 | −61341.97113 | −0.067 | 0.1114 |
| Our DFT code | r2scan+rvv10 | 500 | Ni6In4Si6 | 14.980 | 51 | −61341.96016 | 0.003 | 0.0047 |
| Our DFT code | r2scan+rvv10 | 500 | Ni6In4Si6 | 14.980 | 136 | −61341.96855 | 0.027 | 0.0260 |
| Our DFT code | r2scan+rvv10 | 500 | Ni35In24Si36 | 15.137 | 6 | −362206.20471 | −0.261 | 0.0079 |
| Our DFT code | r2scan+rvv10 (spin) | 500 | Ni35In24Si36 | 15.137 | 6 | −362206.20471 | −0.261 | 0.0079 |
| Our DFT code | r2scan+rvv10 | 500 | Ni35In24Si36 | 15.137 | 6 | −362206.33174 | −0.047 | 0.0120 |
| Our DFT code | r2scan+rvv10 (spin) | 500 | Ni35In24Si36 | 15.137 | 6 | −362206.33174 | −0.047 | 0.0120 |
| Our DFT code | r2scan+rvv10 | 500 | Ni35In24Si36 | 15.137 | 6 | −362205.91322 | −0.182 | 0.0105 |
| Our DFT code | r2scan+rvv10 (spin) | 500 | Ni35In24Si36 | 15.137 | 6 | −362205.91322 | −0.182 | 0.0105 |
| Our DFT code | r2scan+rvv10 | 500 | Ni6In4Si6 | 14.980 | 152 | −61341.96394 | 0.049 | 0.0260 |
| Our DFT code | r2scan+rvv10 | 500 | Ni6In4Si6 | 14.980 | 82 | −61341.96229 |  |  |
| Our DFT code | r2scan+rvv10 | 500 | Ni6In4Si6 | 14.980 | 32 | −61341.95460 | 0.082 | 0.0587 |
| Our DFT code | r2scan+rvv10 | 500 | Ni35In24Si36 | 15.137 | 30 | −362206.36233 | −0.078 | 0.0544 |
| Our DFT code | r2scan+rvv10 | 500 | Ni35In24Si36 | 15.137 | 30 | −362206.23973 | −0.302 | 0.0562 |
| Our DFT code | r2scan+rvv10 | 500 | Ni36In24Si36 | 14.980 | 6 | −368051.74071 | 0.206 | 0.0175 |
| Our DFT code | r2scan+rvv10 | 500 | Ni36In24Si36 | 14.980 | 30 | −368051.77912 | 0.172 | 0.0562 |
| Our DFT code | r2scan+rvv10 | 500 | Ni36In23Si36 | 15.137 | 6 | −362441.69185 | −0.849 | 0.0038 |
| Our DFT code | r2scan+rvv10 (spin) | 500 | Ni36In23Si36 | 15.137 | 6 | −362441.69185 | −0.849 | 0.0038 |
| Our DFT code | r2scan+rvv10 | 500 | Ni36In23Si36 | 15.137 | 6 | −362441.48973 | −0.838 | 0.0142 |
| Our DFT code | r2scan+rvv10 (spin) | 500 | Ni36In23Si36 | 15.137 | 6 | −362441.48973 | −0.838 | 0.0142 |
| Our DFT code | r2scan+rvv10 | 500 | Ni36In23Si36 | 15.137 | 30 | −362441.73778 | −0.860 | 0.0387 |
| Our DFT code | r2scan+rvv10 | 500 | Ni36In24Si36 | 14.980 | 6 | −368051.74157 | 0.207 | 0.0072 |
| Our DFT code | r2scan+rvv10 | 500 | Ni36In24Si35 | 15.137 | 6 | −367412.78377 | −0.434 | 0.0138 |
| Our DFT code | r2scan+rvv10 (spin) | 500 | Ni36In24Si35 | 15.137 | 6 | −367412.78377 | −0.434 | 0.0138 |
| Our DFT code | r2scan+rvv10 | 500 | Ni36In24Si35 | 15.137 | 6 | −367412.88649 | −0.275 | 0.0043 |
| Our DFT code | r2scan+rvv10 (spin) | 500 | Ni36In24Si35 | 15.137 | 6 | −367412.88649 | −0.275 | 0.0043 |
| Our DFT code | r2scan+rvv10 | 500 | Ni36In24Si35 | 15.137 | 30 | −367412.93459 | −0.286 | 0.0359 |
| Our DFT code | r2scan+rvv10 | 500 | Ni36In24Si35 | 15.137 | 30 | −367412.82928 | −0.465 | 0.0382 |
| Our DFT code | r2scan+rvv10 | 500 | Ni36In24Si36 | 14.980 | 6 | −368051.74142 | 0.200 | 0.0105 |
